# More states and competing phases in DFT: LiPa2Cr6CuO24

DFT here is VASP in r²SCAN+rVV10.

LiCr2O4, as DFT relaxed it:
Fd-3m (origin choice 1); a 8.168, b 8.168, c 8.168, α 90.0, β 90.0, γ 90.0
Li 8b 0.250 0.750 0.250
Cr 16c 0.125 0.125 0.125
O 32e 0.387 0.887 0.387
Li has 4 O at 1.94 Å; Cr has 6 O at 1.95 Å.

The relaxation of LiCr2O4 on the coarser k-mesh, printed by the script:
step   energy/eV  volume/Å³  force/(eV/Å)  pressure/GPa  cycles
   1  -153.33625    137.035        0.0581        -0.537      20
   2   -153.3398    136.247        0.0066         0.053      13

VASP's OSZICAR for LiCr2O4, on the final 7×7×7 k-mesh:
       N       E                     dE             d eps       ncg     rms          rms(c)
DAV:   1     0.294531462873E+04    0.29453E+04   -0.53436E+04  7408   0.232E+03
DAV:   2     0.367036410780E+03   -0.25783E+04   -0.24750E+04  8132   0.118E+03
DAV:   3    -0.138942507987E+03   -0.50598E+03   -0.46208E+03 11040   0.596E+02
DAV:   4    -0.223383825841E+03   -0.84441E+02   -0.78805E+02 11832   0.286E+02
DAV:   5    -0.232764854233E+03   -0.93810E+01   -0.89645E+01 11792   0.911E+01
DAV:   6    -0.233951494039E+03   -0.11866E+01   -0.11302E+01 11736   0.284E+01    0.492E+01
DAV:   7    -0.156565695531E+03    0.77386E+02   -0.70760E+01 10072   0.129E+02    0.255E+01
DAV:   8    -0.153857670193E+03    0.27080E+01   -0.48981E+01 11216   0.978E+01    0.224E+01
DAV:   9    -0.153298746549E+03    0.55892E+00   -0.58351E+00 11216   0.620E+01    0.185E+01
DAV:  10    -0.154479903704E+03   -0.11812E+01   -0.36261E+00 11424   0.397E+01    0.101E+01
DAV:  11    -0.153359034013E+03    0.11209E+01   -0.15184E+00 10736   0.391E+01    0.264E+00
DAV:  12    -0.153362890620E+03   -0.38566E-02   -0.64819E-01 11896   0.125E+01    0.564E-01
DAV:  13    -0.153363821938E+03   -0.93132E-03   -0.31730E-02 11792   0.210E+00    0.432E-01
DAV:  14    -0.153362578667E+03    0.12433E-02   -0.52514E-03 11752   0.105E+00    0.172E-01
DAV:  15    -0.153362978468E+03   -0.39980E-03   -0.14692E-03 11392   0.709E-01    0.151E-01
DAV:  16    -0.153362855237E+03    0.12323E-03   -0.24644E-04 11728   0.259E-01    0.986E-02
DAV:  17    -0.153362753136E+03    0.10210E-03   -0.40443E-04 10928   0.385E-01    0.281E-02
DAV:  18    -0.153362746688E+03    0.64475E-05   -0.66596E-05  7688   0.102E-01    0.218E-02
DAV:  19    -0.153362748807E+03   -0.21193E-05   -0.18475E-05  6304   0.698E-02
   1 F= -.15336275E+03 E0= -.15334151E+03  d E =-.424822E-01  mag=    10.0000

Cr3O5, as DFT relaxed it:
C2/c; a 9.652, b 4.987, c 6.969, α 90.0, β 111.6, γ 90.0
Cr 8f 0.873 0.994 0.285
Cr 4b 0.000 0.500 0.500
O 8f 0.688 0.154 0.154
O 4e 0.000 0.699 0.750
O 8f 0.917 0.159 0.554
Cr has 6 O at 1.86–2.07 Å.

The relaxation of Cr3O5 on the coarser k-mesh, printed by the script:
step   energy/eV  volume/Å³  force/(eV/Å)  pressure/GPa  cycles
   1  -194.83048    157.212        0.1388        -2.013      19
   2  -194.84919    155.831        0.0276         0.111      13
   3  -194.84975    155.832        0.0102         0.186      11
   4  -194.84958    155.957        0.0039        -0.157      15
   5  -194.84973      155.9        0.0023         0.211      13
   6  -194.84962    155.935        0.0011        -0.065      16

VASP's OSZICAR for Cr3O5, on the final 8×8×5 k-mesh:
       N       E                     dE             d eps       ncg     rms          rms(c)
DAV:   1     0.453670893326E+04    0.45367E+04   -0.67675E+04 42064   0.262E+03
DAV:   2     0.723296886375E+03   -0.38134E+04   -0.36658E+04 45888   0.126E+03
DAV:   3    -0.832713186574E+02   -0.80657E+03   -0.74221E+03 66136   0.757E+02
DAV:   4    -0.261272372444E+03   -0.17800E+03   -0.15797E+03 70128   0.396E+02
DAV:   5    -0.290112989919E+03   -0.28841E+02   -0.27362E+02 67600   0.184E+02
DAV:   6    -0.294175410826E+03   -0.40624E+01   -0.38495E+01 70288   0.486E+01    0.520E+01
DAV:   7    -0.199063210438E+03    0.95112E+02   -0.76258E+01 62104   0.134E+02    0.280E+01
DAV:   8    -0.194961580489E+03    0.41016E+01   -0.67188E+01 66720   0.104E+02    0.239E+01
DAV:   9    -0.194567981499E+03    0.39360E+00   -0.67948E+00 66688   0.553E+01    0.202E+01
DAV:  10    -0.195935815461E+03   -0.13678E+01   -0.32554E+00 69304   0.365E+01    0.111E+01
DAV:  11    -0.194835803255E+03    0.11000E+01   -0.14716E+00 63616   0.367E+01    0.277E+00
DAV:  12    -0.194858922018E+03   -0.23119E-01   -0.95093E-01 69048   0.148E+01    0.924E-01
DAV:  13    -0.194856408754E+03    0.25133E-02   -0.54219E-02 66608   0.349E+00    0.468E-01
DAV:  14    -0.194856497821E+03   -0.89067E-04   -0.13056E-02 70768   0.118E+00    0.207E-01
DAV:  15    -0.194857092282E+03   -0.59446E-03   -0.25227E-03 66168   0.684E-01    0.176E-01
DAV:  16    -0.194856950799E+03    0.14148E-03   -0.26350E-04 68096   0.389E-01    0.116E-01
DAV:  17    -0.194856848388E+03    0.10241E-03   -0.42542E-04 60224   0.275E-01    0.154E-02
DAV:  18    -0.194856847541E+03    0.84668E-06   -0.29938E-05 44552   0.948E-02
   1 F= -.19485685E+03 E0= -.19485011E+03  d E =-.134752E-01  mag=    16.0000

Cr2CuO4, as DFT relaxed it:
I41/amd (origin choice 1); a 6.001, b 6.001, c 7.819, α 90.0, β 90.0, γ 90.0
Cr 8d 0.500 0.250 0.125
Cu 4a 0.000 0.000 0.000
O 16h 0.286 0.000 0.125
Cr has 6 O at 1.97–1.98 Å; Cu has 4 O at 1.97 Å.

The relaxation of Cr2CuO4 on the coarser k-mesh, printed by the script:
step   energy/eV  volume/Å³  force/(eV/Å)  pressure/GPa  cycles
   1  -161.18952    141.749        0.0489         -1.98      20
   2  -161.19024     141.33        0.0714        -0.325      15
   3  -161.19752    140.189        0.0166         0.811      14
   4  -161.19973    140.781        0.0022        -0.127      15

VASP's OSZICAR for Cr2CuO4, on the final 7×7×8 k-mesh:
       N       E                     dE             d eps       ncg     rms          rms(c)
DAV:   1     0.344074486708E+04    0.34407E+04   -0.62565E+04 43376   0.257E+03
DAV:   2     0.501174074593E+03   -0.29396E+04   -0.28415E+04 50556   0.122E+03
DAV:   3    -0.121572477367E+03   -0.62275E+03   -0.57752E+03 71600   0.662E+02
DAV:   4    -0.221930551089E+03   -0.10036E+03   -0.92609E+02 74704   0.301E+02
DAV:   5    -0.236139475236E+03   -0.14209E+02   -0.13396E+02 75544   0.111E+02
DAV:   6    -0.238450229346E+03   -0.23108E+01   -0.21967E+01 74944   0.440E+01    0.464E+01
DAV:   7    -0.161589650708E+03    0.76861E+02   -0.80442E+01 68456   0.135E+02    0.246E+01
DAV:   8    -0.160266551222E+03    0.13231E+01   -0.29402E+01 71616   0.634E+01    0.225E+01
DAV:   9    -0.160997767242E+03   -0.73122E+00   -0.42153E+00 67636   0.364E+01    0.183E+01
DAV:  10    -0.161593849462E+03   -0.59608E+00   -0.35844E+00 73960   0.317E+01    0.986E+00
DAV:  11    -0.161219192537E+03    0.37466E+00   -0.73709E-01 66424   0.250E+01    0.375E+00
DAV:  12    -0.161203978649E+03    0.15214E-01   -0.31976E-01 75224   0.963E+00    0.151E+00
DAV:  13    -0.161206091514E+03   -0.21129E-02   -0.85227E-02 64024   0.494E+00    0.142E+00
DAV:  14    -0.161207338779E+03   -0.12473E-02   -0.16926E-02 74024   0.139E+00    0.134E+00
DAV:  15    -0.161211597771E+03   -0.42590E-02   -0.48159E-03 66592   0.136E+00    0.165E+00
DAV:  16    -0.161266433487E+03   -0.54836E-01   -0.15286E-01 66440   0.288E+00    0.329E+00
DAV:  17    -0.161219027090E+03    0.47406E-01   -0.92523E-02 69048   0.383E+00    0.165E+00
DAV:  18    -0.161249364928E+03   -0.30338E-01   -0.49257E-01 69528   0.553E+00    0.224E+00
DAV:  19    -0.161254454686E+03   -0.50898E-02   -0.29573E-02 74048   0.183E+00    0.228E+00
DAV:  20    -0.161273242510E+03   -0.18788E-01   -0.15566E-02 71576   0.102E+00    0.287E+00
DAV:  21    -0.161219428316E+03    0.53814E-01   -0.96930E-02 66688   0.305E+00    0.119E+00
DAV:  22    -0.161212072531E+03    0.73558E-02   -0.23132E-02 75184   0.121E+00    0.761E-01
DAV:  23    -0.161212550933E+03   -0.47840E-03   -0.11519E-03 66800   0.441E-01    0.735E-01
DAV:  24    -0.161211513113E+03    0.10378E-02   -0.52703E-04 69152   0.242E-01    0.638E-01
DAV:  25    -0.161210380739E+03    0.11324E-02   -0.93785E-04 71128   0.258E-01    0.492E-01
DAV:  26    -0.161209705394E+03    0.67534E-03   -0.58408E-04 66216   0.217E-01    0.370E-01
DAV:  27    -0.161209148608E+03    0.55679E-03   -0.75732E-04 71416   0.262E-01    0.225E-01
DAV:  28    -0.161208960368E+03    0.18824E-03   -0.34868E-04 64800   0.169E-01    0.138E-01
DAV:  29    -0.161208867742E+03    0.92626E-04   -0.22067E-04 68574   0.150E-01    0.545E-02
DAV:  30    -0.161208850159E+03    0.17583E-04   -0.10638E-04 61944   0.998E-02    0.954E-03
DAV:  31    -0.161208849885E+03    0.27434E-06   -0.41440E-06 28512   0.450E-02
   1 F= -.16120885E+03 E0= -.16120012E+03  d E =-.174587E-01  mag=    10.0000

Pa2O5, as DFT relaxed it:
R-3m; a 3.860, b 3.860, c 22.001, α 90.0, β 90.0, γ 120.0
Pa 6c 0.333 0.667 0.762
O 3a 0.000 0.000 0.000
O 6c 0.333 0.667 0.867
O 6c 0.667 0.333 0.744
Pa has 8 O at 2.09–2.38 Å.

The relaxation of Pa2O5 on the coarser k-mesh, printed by the script:
step   energy/eV  volume/Å³  force/(eV/Å)  pressure/GPa  cycles
   1  -209.53723     95.059        0.0292        -0.966      13
   2  -209.53855     94.628        0.0028        -0.087      17

VASP's OSZICAR for Pa2O5, on the final 7×7×3 k-mesh:
       N       E                     dE             d eps       ncg     rms          rms(c)
DAV:   1    -0.209884799506E+03   -0.20988E+03   -0.30209E+00  6328   0.140E+01    0.539E+00
DAV:   2    -0.209575691612E+03    0.30911E+00   -0.65230E-01  6704   0.934E+00    0.378E+00
DAV:   3    -0.209541801076E+03    0.33891E-01   -0.26429E-01  7232   0.389E+00    0.140E+00
DAV:   4    -0.209540735034E+03    0.10660E-02   -0.36673E-02  7336   0.177E+00    0.957E-01
DAV:   5    -0.209539408922E+03    0.13261E-02   -0.22646E-02  6696   0.128E+00    0.438E-01
DAV:   6    -0.209538600032E+03    0.80889E-03   -0.32553E-03  6376   0.624E-01    0.290E-01
DAV:   7    -0.209539156619E+03   -0.55659E-03   -0.17030E-03  7776   0.368E-01    0.257E-01
DAV:   8    -0.209538511550E+03    0.64507E-03   -0.13110E-03  6944   0.422E-01    0.528E-02
DAV:   9    -0.209538537657E+03   -0.26107E-04   -0.32395E-04  6000   0.125E-01    0.121E-01
DAV:  10    -0.209538541555E+03   -0.38979E-05   -0.14331E-05  6872   0.348E-02    0.991E-02
DAV:  11    -0.209538540021E+03    0.15341E-05   -0.31848E-06  3296   0.184E-02
   1 F= -.20953854E+03 E0= -.20953854E+03  d E =-.584915E-14
